# Excerpts of the DFT runs: BaEuZnBr6

Calculated with VASP (r²SCAN+rVV10).

The nominal charges in BaEuZnBr6 are Ba +2, Eu +2, Zn +2 and Br -1.

VASP, the last line of OSZICAR for every state that had DFT:
polymorph F1, state S2′, 36 atoms: 1 F= -.68268187E+03 E0= -.68268187E+03  d E =-.101131E-26  mag=    28.0000
    E0 / atoms = -682.68187 / 36 = -18.96339 eV
polymorph F1, state S2′′, 36 atoms: 1 F= -.68268186E+03 E0= -.68268186E+03  d E =-.779431E-24  mag=    28.0000
    E0 / atoms = -682.68186 / 36 = -18.96339 eV
polymorph F1, state S2, 36 atoms: 1 F= -.68268182E+03 E0= -.68268182E+03  d E =-.237616E-25  mag=    28.0000
    E0 / atoms = -682.68182 / 36 = -18.96338 eV
polymorph S326, state S326, 18 atoms: 1 F= -.34133970E+03 E0= -.34133970E+03  d E =-.388370E-30  mag=    14.0000
    E0 / atoms = -341.33970 / 18 = -18.96332 eV
polymorph F1, state F1-1, 54 atoms: 1 F= -.10240039E+04 E0= -.10240039E+04  d E =-.905280E-27  mag=    42.0000
    E0 / atoms = -1024.00390 / 54 = -18.96304 eV
polymorph S267, state S267, 18 atoms: 1 F= -.34133108E+03 E0= -.34133108E+03  d E =-.100761E-15  mag=    14.0000
    E0 / atoms = -341.33108 / 18 = -18.96284 eV
polymorph F1, state F1-SQS, 54 atoms: 1 F= -.10239805E+04 E0= -.10239805E+04  d E =-.257743E-31  mag=    42.0000
    E0 / atoms = -1023.98050 / 54 = -18.96260 eV
polymorph F2, state F2-1, 36 atoms: 1 F= -.68261802E+03 E0= -.68261802E+03  d E =-.491545E-14  mag=    28.0000
    E0 / atoms = -682.61802 / 36 = -18.96161 eV
polymorph S269, state S269, 18 atoms: 1 F= -.34129136E+03 E0= -.34129136E+03  d E =-.317156E-13  mag=    14.0000
    E0 / atoms = -341.29136 / 18 = -18.96063 eV
polymorph F2, state F2-14, 36 atoms: 1 F= -.68258277E+03 E0= -.68258277E+03  d E =-.349975E-40  mag=    28.0000
    E0 / atoms = -682.58277 / 36 = -18.96063 eV
polymorph F3, state F3-1, 36 atoms: 1 F= -.68257380E+03 E0= -.68257380E+03  d E =-.720854E-15  mag=    28.0000
    E0 / atoms = -682.57380 / 36 = -18.96038 eV
polymorph F3, state F3-7, 36 atoms: 1 F= -.68255702E+03 E0= -.68255702E+03  d E =-.292705E-32  mag=    28.0000
    E0 / atoms = -682.55702 / 36 = -18.95992 eV
polymorph S269, state S279, 18 atoms: 1 F= -.34127743E+03 E0= -.34127743E+03  d E =-.378911E-18  mag=    14.0000
    E0 / atoms = -341.27743 / 18 = -18.95986 eV
polymorph F3, state F3-21, 36 atoms: 1 F= -.68254888E+03 E0= -.68254888E+03  d E =-.386948E-42  mag=    28.0000
    E0 / atoms = -682.54888 / 36 = -18.95969 eV
polymorph F2, state F2-31, 36 atoms: 1 F= -.68254225E+03 E0= -.68254225E+03  d E =-.433990E-40  mag=    28.0000
    E0 / atoms = -682.54225 / 36 = -18.95951 eV
polymorph S268, state S268, 54 atoms: 1 F= -.10237839E+04 E0= -.10237839E+04  d E =-.247149E-23  mag=    42.0000
    E0 / atoms = -1023.78390 / 54 = -18.95896 eV
polymorph F2, state F2-58, 36 atoms: 1 F= -.68250993E+03 E0= -.68250993E+03  d E =-.140452E-40  mag=    28.0000
    E0 / atoms = -682.50993 / 36 = -18.95861 eV
polymorph S271, state S271, 36 atoms: 1 F= -.68246732E+03 E0= -.68246732E+03  d E =-.281113E-11  mag=    28.0000
    E0 / atoms = -682.46732 / 36 = -18.95743 eV
polymorph S272, state S272, 36 atoms: 1 F= -.68246419E+03 E0= -.68246419E+03  d E =-.294632E-13  mag=    28.0000
    E0 / atoms = -682.46419 / 36 = -18.95734 eV
polymorph F3, state F3-34, 36 atoms: 1 F= -.68246211E+03 E0= -.68246211E+03  d E =-.211630E-39  mag=    28.0000
    E0 / atoms = -682.46211 / 36 = -18.95728 eV
polymorph S299, state S322, 18 atoms: 1 F= -.34120176E+03 E0= -.34120176E+03  d E =-.108105E-31  mag=    14.0000
    E0 / atoms = -341.20176 / 18 = -18.95565 eV
polymorph S286, state S286, 18 atoms: 1 F= -.34118383E+03 E0= -.34118383E+03  d E =-.116069E-41  mag=    14.0000
    E0 / atoms = -341.18383 / 18 = -18.95466 eV
polymorph S403, state S403, 18 atoms: 1 F= -.34114993E+03 E0= -.34114993E+03  d E =-.196739E-15  mag=    14.0000
    E0 / atoms = -341.14993 / 18 = -18.95277 eV
The same for the competing phases that are in no reaction up to 1200 K:
BaBr2 (P-62m), 9 atoms: 1 F= -.18346637E+03 E0= -.18346637E+03  d E =-.127167E-27
    E0 / atoms = -183.46637 / 9 = -20.38515 eV
Br2Eu (a lone molecule), 3 atoms: 1 F= -.68534439E+02 E0= -.68534439E+02  d E =-.291855E-19  mag=     7.0000
    E0 / atoms = -68.53444 / 3 = -22.84481 eV

VASP's OSZICAR for state S267:
       N       E                     dE             d eps       ncg     rms          rms(c)
DAV:   1     0.196223352254E+04    0.19622E+04   -0.65201E+04  7556   0.173E+03
DAV:   2     0.245645682135E+03   -0.17166E+04   -0.15485E+04  8448   0.483E+02
DAV:   3    -0.287694732168E+03   -0.53334E+03   -0.49604E+03 10600   0.256E+02
DAV:   4    -0.362512010783E+03   -0.74817E+02   -0.73259E+02 11784   0.131E+02
DAV:   5    -0.367797787673E+03   -0.52858E+01   -0.52181E+01 12024   0.420E+01
DAV:   6    -0.368308699478E+03   -0.51091E+00   -0.50741E+00 12592   0.121E+01    0.520E+01
DAV:   7    -0.341108797851E+03    0.27200E+02   -0.11360E+01 11080   0.490E+01    0.330E+01
DAV:   8    -0.341240205259E+03   -0.13141E+00   -0.45276E+00 12352   0.123E+01    0.255E+01
DAV:   9    -0.341177709149E+03    0.62496E-01   -0.13324E+00 12472   0.412E+00    0.243E+01
DAV:  10    -0.341233332820E+03   -0.55624E-01   -0.44642E-01 13240   0.389E+00    0.153E+01
DAV:  11    -0.341270056457E+03   -0.36724E-01   -0.58677E-01 12080   0.450E+00    0.168E+01
DAV:  12    -0.341334233096E+03   -0.64177E-01   -0.29731E-01 12392   0.296E+00    0.165E+00
DAV:  13    -0.341318919059E+03    0.15314E-01   -0.18194E-01 11880   0.189E+00    0.239E+00
DAV:  14    -0.341324038815E+03   -0.51198E-02   -0.59072E-02 13864   0.903E-01    0.359E-01
DAV:  15    -0.341326219600E+03   -0.21808E-02   -0.32099E-02 12952   0.602E-01    0.201E-01
DAV:  16    -0.341328001361E+03   -0.17818E-02   -0.19345E-02 13880   0.323E-01    0.182E-01
DAV:  17    -0.341329119993E+03   -0.11186E-02   -0.11780E-02 13464   0.273E-01    0.127E-01
DAV:  18    -0.341329784336E+03   -0.66434E-03   -0.74446E-03 13880   0.191E-01    0.141E-01
DAV:  19    -0.341330238061E+03   -0.45372E-03   -0.48542E-03 13752   0.156E-01    0.768E-02
DAV:  20    -0.341330528887E+03   -0.29083E-03   -0.31008E-03 13480   0.107E-01    0.615E-02
DAV:  21    -0.341330730547E+03   -0.20166E-03   -0.20845E-03 13144   0.893E-02    0.434E-02
DAV:  22    -0.341330852636E+03   -0.12209E-03   -0.12808E-03 12016   0.657E-02    0.332E-02
DAV:  23    -0.341330936324E+03   -0.83688E-04   -0.78679E-04  9840   0.529E-02    0.303E-02
DAV:  24    -0.341330992586E+03   -0.56262E-04   -0.51658E-04  7696   0.401E-02    0.206E-02
DAV:  25    -0.341331026302E+03   -0.33716E-04   -0.34575E-04  6624   0.342E-02    0.104E-02
DAV:  26    -0.341331048688E+03   -0.22387E-04   -0.22217E-04  6016   0.298E-02    0.113E-02
DAV:  27    -0.341331063297E+03   -0.14608E-04   -0.15491E-04  5872   0.222E-02    0.841E-03
DAV:  28    -0.341331073075E+03   -0.97788E-05   -0.10007E-04  5680   0.213E-02    0.960E-03
DAV:  29    -0.341331080516E+03   -0.74405E-05   -0.67038E-05  5512   0.169E-02    0.137E-02
DAV:  30    -0.341331083011E+03   -0.24949E-05   -0.41278E-05  5488   0.175E-02
   1 F= -.34133108E+03 E0= -.34133108E+03  d E =-.528006E-16  mag=    14.0000

VASP's OUTCAR for state S267, positions and forces, with the atoms in the order Zn Zn Br Br Br Br Br Br Br Br Br Br Br Br Ba Ba Eu Eu:
 POSITION                                       TOTAL-FORCE (eV/Angst)
 -----------------------------------------------------------------------------------
      1.80527      2.15083      0.76507        -0.001022     -0.001917      0.002395
      8.78950      7.46364      9.54319        -0.002870     -0.000703      0.000442
      4.33280      4.08310      8.62061         0.000202     -0.001049      0.000513
      6.19721      5.45559      1.64836        -0.003812      0.001339      0.003128
      7.10945      4.40340      5.39040         0.000740     -0.001300     -0.002664
      3.33205      5.25503      5.38425         0.002000      0.000600     -0.005247
      7.18005      1.45998      1.44587        -0.000797      0.000385      0.000226
      3.34227      8.15858      8.59925         0.000925      0.000931     -0.001649
      6.18966      8.06132      4.85393        -0.001976      0.001065     -0.004323
      2.32897      1.59333      4.87911        -0.000542     -0.000480     -0.003947
      7.21423      8.93600      8.42632         0.000494     -0.000942     -0.000615
      3.42502      0.55336      1.51356        -0.000503      0.000836      0.000247
      7.88313      5.28342      8.97132         0.000009     -0.000532      0.000432
      2.52609      4.35451      1.40014         0.000192      0.000252     -0.000198
      1.14793      6.68133      3.36865         0.000536      0.000159     -0.001710
      4.84163      2.98360      3.35921        -0.000336     -0.000306     -0.001505
      9.30340      3.18833      7.23769         0.003921      0.004229      0.006502
      5.57859      6.45481      7.21510         0.002837     -0.002567      0.007974
 -----------------------------------------------------------------------------------
    total drift:                               -0.005591      0.002385      0.008196
